# A search for the voltage window for S1: NaCr3Cl8O

Its self-consistent runs, the preliminary ones and those for corrections included. Energies and band edges depend on the cutoff and k-points, and different programs and functionals share no zero
| Program | Functional | Cutoff (eV) | Cell | Å³/atom | k-points | Energy (eV) | Pressure (GPa) | Largest force (eV/Å) |
| --- | --- | --- | --- | --- | --- | --- | --- | --- |
| VASP | r2scan+rvv10 (spin) | 500 | Cr2Cl6 | 23.656 | 5 | −79.96390 |  | 0.0427 |
| VASP | r2scan+rvv10 (spin) | 600 | Cr2Cl6 | 22.090 | 5 | −80.05517 | 0.006 | 0.0027 |
| VASP | r2scan+rvv10 | 500 | Cr2Cl6 | 22.090 | 5 | −74.74173 |  | 0.5082 |
| VASP | r2scan+rvv10 (spin) | 500 | Cr2Cl6 | 22.090 | 5 | −80.00688 |  | 0.0051 |
| VASP | r2scan+rvv10 (spin) | 500 | Cr2Cl6 | 22.090 | 5 | −79.98528 |  | 0.0213 |
| VASP | r2scan+rvv10 (spin) | 500 | Cr4Cl12 | 22.090 | 4 | −160.01402 |  | 0.0095 |
| VASP | r2scan+rvv10 (spin) | 500 | Cr2Cl6 | 22.090 | 8 | −80.00794 |  | 0.0037 |
| VASP | r2scan+rvv10 (spin) | 500 | Cr4Cl12 | 22.090 | 4 | −159.97103 |  | 0.0204 |
| VASP | r2scan+rvv10 (spin) | 600 | Cr2Cl6 | 22.090 | 23 | −80.05476 | 0.098 | 0.0023 |
| VASP | r2scan+rvv10 (spin) | 500 | Na1Cl1 | 21.943 | 10 | −13.30872 |  | 0.0000 |
| VASP | r2scan+rvv10 | 600 | Na1Cl1 | 21.407 | 8 | −13.31157 | 0.001 | 0.0000 |
| VASP | r2scan+rvv10 | 600 | Na1Cl1 | 21.407 | 22 | −13.31332 | 0.087 | 0.0000 |
| VASP | r2scan+rvv10 (spin) | 500 | Cr4O6 | 9.773 | 13 | −125.14555 |  | 0.0436 |
| VASP | r2scan+rvv10 (spin) | 600 | Cr4O6 | 9.686 | 10 | −125.20748 | 0.102 | 0.0005 |
| VASP | r2scan+rvv10 | 500 | Cr4O6 | 9.686 | 13 | −117.00098 |  | 1.2994 |
| VASP | r2scan+rvv10 (spin) | 500 | Cr4O6 | 9.686 | 13 | −125.14691 |  | 0.0029 |
| VASP | r2scan+rvv10 (spin) | 500 | Cr4O6 | 9.686 | 13 | −125.13954 |  | 0.4577 |
| VASP | r2scan+rvv10 (spin) | 500 | Cr4O6 | 9.686 | 13 | −125.25606 |  | 0.2017 |
| VASP | r2scan+rvv10 (spin) | 500 | Cr4O6 | 9.686 | 13 | −125.39213 |  | 0.3998 |
| VASP | r2scan+rvv10 (spin) | 500 | Cr8O12 | 9.686 | 16 | −250.62409 |  | 0.5019 |
| VASP | r2scan+rvv10 (spin) | 600 | Cr4O6 | 9.569 | 10 | −125.51719 | 0.011 | 0.0075 |
| VASP | r2scan+rvv10 (spin) | 600 | Cr8O12 | 9.587 | 8 | −250.88161 | 0.012 | 0.0080 |
| VASP | r2scan+rvv10 (spin) | 500 | Cr2Cl4 | 23.985 | 14 | −64.42566 |  | 0.0244 |
| VASP | r2scan+rvv10 (spin) | 600 | Cr2Cl4 | 22.356 | 10 | −64.52036 | −0.052 | 0.0100 |
| VASP | r2scan+rvv10 (spin) | 600 | Cr2Cl4 | 22.311 | 16 | −64.51986 | 0.019 | 0.0035 |
| VASP | r2scan+rvv10 (spin) | 600 | Cr2Cl4 | 22.311 | 48 | −64.52007 | 0.162 | 0.0031 |
| VASP | r2scan+rvv10 (spin) | 500 | Cr2Cl4 | 22.311 | 18 | −64.46216 |  | 0.0766 |
| VASP | r2scan+rvv10 (spin) | 500 | Cr2Cl4 | 22.311 | 18 | −64.47872 |  | 0.0016 |
| VASP | r2scan+rvv10 (spin) | 500 | Cr4Cl8 | 22.311 | 16 | −128.99126 |  | 0.0086 |
| VASP | r2scan+rvv10 (spin) | 500 | Cr2Cl4 | 22.311 | 22 | −64.47817 |  | 0.0015 |
| VASP | r2scan+rvv10 (spin) | 500 | Cr4Cl8 | 22.311 | 16 | −128.93987 |  | 0.1030 |
| VASP | r2scan+rvv10 (spin) | 500 | Cr2Cl4 | 22.311 | 23 | −64.47872 |  | 0.0015 |
| VASP | r2scan+rvv10 (spin) | 500 | Cr4Cl8 | 22.311 | 12 | −128.99310 |  | 0.0313 |
| VASP | r2scan+rvv10 (spin) | 500 | Cr2Cl4 | 22.311 | 20 | −64.47819 |  | 0.0014 |
| VASP | r2scan+rvv10 (spin) | 500 | Cr4Cl8 | 22.311 | 12 | −128.99681 |  | 0.0713 |
| VASP | r2scan+rvv10 (spin) | 600 | Cr4Cl8 | 22.123 | 7 | −129.08954 | 0.023 | 0.0050 |
| VASP | r2scan+rvv10 (spin) | 500 | Na1Cr2Cl6 | 23.131 | 7 | −85.25808 |  | 0.0445 |
| VASP | r2scan+rvv10 (spin) | 600 | Na1Cr2Cl6 | 22.091 | 13 | −85.33769 | 0.003 | 0.0097 |
| VASP | r2scan+rvv10 (spin) | 500 | Na1Cr2Cl6 | 22.091 | 16 | −85.23362 |  | 0.0637 |
| VASP | r2scan+rvv10 (spin) | 500 | Na1Cr2Cl6 | 22.091 | 16 | −85.29410 |  | 0.0079 |
| VASP | r2scan+rvv10 (spin) | 500 | Na2Cr4Cl12 | 22.091 | 9 | −170.48238 |  | 0.0399 |
| VASP | r2scan+rvv10 (spin) | 500 | Na1Cr2Cl6 | 22.091 | 18 | −85.29211 |  | 0.0098 |
| VASP | r2scan+rvv10 (spin) | 500 | Na2Cr4Cl12 | 22.091 | 22 | −170.61436 |  | 0.3440 |
| VASP | r2scan+rvv10 (spin) | 500 | Na1Cr2Cl6 | 22.087 | 24 | −85.34248 |  | 0.2464 |
| VASP | r2scan+rvv10 (spin) | 500 | Na1Cr2Cl6 | 22.091 | 13 | −85.29199 |  | 0.0107 |
| VASP | r2scan+rvv10 (spin) | 500 | Na1Cr2Cl6 | 22.087 | 24 | −85.33937 |  | 0.2720 |
| VASP | r2scan+rvv10 (spin) | 500 | Na1Cr2Cl6 | 22.087 | 24 | −85.28922 |  | 0.2731 |
| VASP | r2scan+rvv10 (spin) | 500 | Na1Cr2Cl6 | 22.087 | 24 | −85.29800 |  | 0.3172 |
| VASP | r2scan+rvv10 (spin) | 600 | Na2Cr4Cl12 | 22.240 | 11 | −170.85132 | −0.024 | 0.0198 |
| VASP | r2scan+rvv10 (spin) | 600 | Na2Cr4Cl12 | 22.240 | 42 | −170.86008 | 0.095 | 0.0121 |
| VASP | r2scan+rvv10 (spin) | 500 | Na6Cr1Cl8 | 22.709 | 3 | −111.76241 |  | 0.0486 |
| VASP | r2scan+rvv10 (spin) | 600 | Na6Cr1Cl8 | 22.297 | 4 | −111.81539 | −0.017 | 0.0111 |
| VASP | r2scan+rvv10 (spin) | 500 | Na12Cr2Cl16 | 22.297 | 10 | −223.72338 |  | 0.4855 |
| VASP | r2scan+rvv10 (spin) | 500 | Na6Cr1Cl8 | 22.297 | 8 | −111.78397 |  | 0.0091 |
| VASP | r2scan+rvv10 (spin) | 500 | Na6Cr1Cl8 | 22.293 | 6 | −111.89023 |  | 0.4014 |
| VASP | r2scan+rvv10 (spin) | 500 | Na6Cr1Cl8 | 22.297 | 4 | −111.78540 |  | 0.0114 |
| VASP | r2scan+rvv10 (spin) | 500 | Na6Cr1Cl8 | 22.293 | 6 | −111.90841 |  | 0.3702 |
| VASP | r2scan+rvv10 (spin) | 500 | Na6Cr1Cl8 | 22.293 | 6 | −111.77700 |  | 0.0330 |
| VASP | r2scan+rvv10 (spin) | 500 | Na6Cr1Cl8 | 22.293 | 6 | −111.77630 |  | 0.0320 |
| VASP | r2scan+rvv10 (spin) | 600 | Na12Cr2Cl16 | 22.400 | 4 | −223.99385 | −0.059 | 0.0330 |
| VASP | r2scan+rvv10 (spin) | 500 | Cr2Cl6 | 23.791 | 10 | −79.95654 |  | 0.0726 |
| VASP | r2scan+rvv10 (spin) | 600 | Cr2Cl6 | 22.180 | 10 | −80.05294 | 0.008 | 0.0050 |
| VASP | r2scan+rvv10 | 500 | Cr2Cl6 | 22.180 | 10 | −74.76013 |  | 0.4716 |
| VASP | r2scan+rvv10 (spin) | 500 | Cr2Cl6 | 22.180 | 10 | −80.00566 |  | 0.0052 |
| VASP | r2scan+rvv10 (spin) | 500 | Cr2Cl6 | 22.180 | 10 | −79.98527 |  | 0.0255 |
| VASP | r2scan+rvv10 (spin) | 500 | Cr4Cl12 | 22.180 | 6 | −159.99714 |  | 0.0337 |
| VASP | r2scan+rvv10 (spin) | 500 | Cr2Cl6 | 22.180 | 11 | −80.00527 |  | 0.0060 |
| VASP | r2scan+rvv10 (spin) | 500 | Cr4Cl12 | 22.180 | 6 | −159.97905 |  | 0.0305 |
| VASP | r2scan+rvv10 (spin) | 500 | Cr4Cl12 | 22.180 | 6 | −160.00964 |  | 0.0102 |
| VASP | r2scan+rvv10 (spin) | 600 | Cr2Cl6 | 22.180 | 39 | −80.05272 | 0.092 | 0.0057 |
| VASP | r2scan+rvv10 (spin) | 500 | Cr2Cl4 | 25.431 | 14 | −64.37278 |  | 0.0490 |
| VASP | r2scan+rvv10 (spin) | 600 | Cr2Cl4 | 22.707 | 9 | −64.48609 | −0.010 | 0.0060 |
| VASP | r2scan+rvv10 (spin) | 600 | Cr2Cl4 | 22.719 | 9 | −64.48592 | −0.025 | 0.0023 |
| VASP | r2scan+rvv10 (spin) | 500 | Cr2Cl4 | 22.719 | 12 | −64.44427 |  | 0.0051 |
| VASP | r2scan+rvv10 (spin) | 500 | Cr2Cl4 | 22.719 | 12 | −64.44674 |  | 0.0048 |
| VASP | r2scan+rvv10 (spin) | 500 | Cr4Cl8 | 22.719 | 14 | −128.98932 |  | 0.0242 |
| VASP | r2scan+rvv10 (spin) | 500 | Cr2Cl4 | 22.719 | 17 | −64.44713 |  | 0.0050 |
| VASP | r2scan+rvv10 (spin) | 500 | Cr4Cl8 | 22.719 | 9 | −128.95698 |  | 0.0239 |
| VASP | r2scan+rvv10 (spin) | 500 | Cr2Cl4 | 22.719 | 14 | −64.44697 |  | 0.0048 |
| VASP | r2scan+rvv10 (spin) | 500 | Cr4Cl8 | 22.719 | 9 | −128.95660 |  | 0.0257 |
| VASP | r2scan+rvv10 (spin) | 600 | Cr4Cl8 | 22.390 | 7 | −129.08542 | −0.006 | 0.0079 |
| VASP | r2scan+rvv10 (spin) | 500 | Cr2Cl4 | 25.431 | 32 | −64.37286 |  | 0.0492 |
| VASP | r2scan+rvv10 (spin) | 500 | Cr2Cl4 | 25.431 | 32 | −64.37236 |  | 0.0483 |
| VASP | r2scan+rvv10 (spin) | 500 | Cr4Cl8 | 25.431 | 28 | −128.81845 |  | 0.0690 |
| VASP | r2scan+rvv10 (spin) | 500 | Cr2Cl4 | 25.431 | 34 | −64.37281 |  | 0.0491 |
| VASP | r2scan+rvv10 (spin) | 500 | Na4Cl12 | 23.805 | 9 | −99.46628 |  | 0.0644 |
| VASP | r2scan+rvv10 | 600 | Na4Cl12 | 22.709 | 6 | −99.54727 | 0.018 | 0.0084 |
| VASP | r2scan+rvv10 | 600 | Na4Cl12 | 22.709 | 16 | −99.54665 | 0.100 | 0.0114 |
| VASP | r2scan+rvv10 (spin) | 500 | Cr2O4 | 9.446 | 15 | −69.44684 |  | 0.5802 |
| VASP | r2scan+rvv10 (spin) | 600 | Cr2O4 | 9.347 | 24 | −69.55404 | 0.159 | 0.0104 |
| VASP | r2scan+rvv10 | 500 | Cr2O4 | 9.347 | 36 | −67.06452 |  | 0.4744 |
| VASP | r2scan+rvv10 (spin) | 500 | Cr2O4 | 9.347 | 36 | −69.50842 |  | 0.0402 |
| VASP | r2scan+rvv10 (spin) | 500 | Cr2O4 | 9.347 | 36 | −69.07031 |  | 0.0188 |
| VASP | r2scan+rvv10 (spin) | 500 | Cr4O8 | 9.347 | 27 | −138.33828 |  | 0.5509 |
| VASP | r2scan+rvv10 (spin) | 500 | Cr2O4 | 9.347 | 36 | −69.50250 |  | 0.0164 |
| VASP | r2scan+rvv10 (spin) | 500 | Cr4O8 | 9.347 | 28 | −138.38355 |  | 0.1851 |
| VASP | r2scan+rvv10 (spin) | 500 | Cr4O8 | 9.347 | 20 | −138.32255 |  | 0.5490 |
| VASP | r2scan+rvv10 (spin) | 500 | Cr2O4 | 10.667 | 33 | −68.79815 |  | 0.2759 |
| VASP | r2scan+rvv10 (spin) | 500 | Cr2O4 | 10.667 | 33 | −68.33418 |  | 0.6180 |
| VASP | r2scan+rvv10 (spin) | 500 | Cr4O8 | 10.667 | 18 | −136.88035 |  | 0.5672 |
| VASP | r2scan+rvv10 (spin) | 600 | Cr4O8 | 9.328 | 15 | −138.52763 | 0.008 | 0.0084 |
| VASP | r2scan+rvv10 (spin) | 600 | Cr2O4 | 9.347 | 90 | −69.55144 | 0.164 | 0.0389 |
| VASP | r2scan+rvv10 (spin) | 600 | Cr4O8 | 9.328 | 50 | −138.52614 | 0.023 | 0.0125 |
| VASP | r2scan+rvv10 (spin) | 500 | Cr2O4 | 9.441 | 15 | −69.49959 |  | 0.0066 |
| VASP | r2scan+rvv10 (spin) | 600 | Cr2O4 | 9.351 | 24 | −69.55397 | 0.070 | 0.0089 |
| VASP | r2scan+rvv10 | 500 | Cr2O4 | 9.351 | 36 | −67.06224 |  | 0.4784 |
| VASP | r2scan+rvv10 (spin) | 500 | Cr2O4 | 9.351 | 36 | −69.50834 |  | 0.0333 |
| VASP | r2scan+rvv10 (spin) | 500 | Cr2O4 | 9.351 | 36 | −69.07006 |  | 0.0233 |
| VASP | r2scan+rvv10 (spin) | 500 | Cr4O8 | 9.351 | 18 | −138.33702 |  | 0.5544 |
| VASP | r2scan+rvv10 (spin) | 500 | Cr2O4 | 9.351 | 36 | −69.50260 |  | 0.0087 |
| VASP | r2scan+rvv10 (spin) | 500 | Cr4O8 | 9.351 | 28 | −138.38333 |  | 0.1787 |
| VASP | r2scan+rvv10 (spin) | 500 | Cr4O8 | 9.351 | 20 | −138.32241 |  | 0.5362 |
| VASP | r2scan+rvv10 (spin) | 500 | Cr2O4 | 10.671 | 33 | −68.79477 |  | 0.2730 |
| VASP | r2scan+rvv10 (spin) | 500 | Cr2O4 | 10.671 | 33 | −68.33126 |  | 0.6328 |
| VASP | r2scan+rvv10 (spin) | 500 | Cr4O8 | 10.671 | 18 | −136.87305 |  | 0.5643 |
| VASP | r2scan+rvv10 (spin) | 600 | Cr2O4 | 9.351 | 90 | −69.55148 | 0.059 | 0.0321 |
| VASP | r2scan+rvv10 (spin) | 500 | Cr2Cl4O4 | 28.085 | 8 | −91.84402 |  | 0.7305 |
| VASP | r2scan+rvv10 | 600 | Cr2Cl4O4 | 20.453 | 8 | −92.27229 | 0.025 | 0.0324 |
| VASP | r2scan+rvv10 | 600 | Cr2Cl4O4 | 20.461 | 8 | −92.26972 | −0.009 | 0.0173 |
| VASP | r2scan+rvv10 | 600 | Cr2Cl4O4 | 20.461 | 33 | −92.27038 | 0.031 | 0.0156 |
| VASP | r2scan+rvv10 (spin) | 500 | Cr2Cl4O4 | 28.085 | 18 | −91.84394 |  | 0.7298 |
| VASP | r2scan+rvv10 (spin) | 500 | Cr2Cl4O4 | 28.085 | 18 | −91.84394 |  | 0.7278 |
| VASP | r2scan+rvv10 | 500 | Cr2Cl4O4 | 20.461 | 10 | −92.22486 |  | 0.0267 |
| VASP | r2scan+rvv10 (spin) | 500 | Cr4Cl8O8 | 28.085 | 12 | −183.69540 |  | 0.7259 |
| VASP | r2scan+rvv10 (spin) | 500 | Cr2Cl4O4 | 28.085 | 22 | −91.84249 |  | 0.7407 |

Further known sources of error: forms, sites, paths or phases that the search missed.
